# A search for the first reaction for S1: MnAsTe4F

Its self-consistent runs, the preliminary ones and those for corrections included. Energies and band edges depend on the cutoff and k-points, and different programs and functionals share no zero
| Program | Functional | Cutoff (eV) | Cell | Å³/atom | k-points | Energy (eV) | Pressure (GPa) | Largest force (eV/Å) |
| --- | --- | --- | --- | --- | --- | --- | --- | --- |
| VASP | r2scan+rvv10 (spin) | 500 | Te6As4 | 30.894 | 9 | −208.63854 |  | 0.1947 |
| VASP | r2scan+rvv10 | 600 | Te6As4 | 29.605 | 9 | −208.73645 | −0.020 | 0.0151 |
| VASP | r2scan+rvv10 | 600 | Te6As4 | 29.605 | 29 | −208.77343 | −0.001 | 0.0974 |
| VASP | r2scan+rvv10 (spin) | 500 | Mn1Te2 | 28.590 | 12 | −67.66886 |  | 0.1102 |
| VASP | r2scan+rvv10 (spin) | 600 | Mn1Te2 | 26.371 | 24 | −67.75947 | −0.021 | 0.0014 |
| VASP | r2scan+rvv10 (spin) | 600 | Mn1Te2 | 26.341 | 24 | −67.75934 | −0.006 | 0.0045 |
| VASP | r2scan+rvv10 (spin) | 500 | Mn2Te4 | 26.341 | 78 | −135.31860 |  | 0.0930 |
| VASP | r2scan+rvv10 (spin) | 500 | Mn1Te2 | 26.341 | 65 | −67.76427 |  | 0.0198 |
| VASP | r2scan+rvv10 (spin) | 500 | Mn1Te2 | 26.341 | 50 | −67.76738 |  | 0.0297 |
| VASP | r2scan+rvv10 (spin) | 500 | Mn2Te4 | 26.341 | 25 | −135.35837 |  | 0.1748 |
| VASP | r2scan+rvv10 (spin) | 500 | Mn2Te4 | 26.341 | 66 | −135.28787 |  | 0.0666 |
| VASP | r2scan+rvv10 (spin) | 600 | Mn1Te2 | 26.341 | 173 | −67.77096 | 0.084 | 0.0044 |
| VASP | r2scan+rvv10 (spin) | 500 | Mn1Te2 | 28.590 | 40 | −67.71774 |  | 0.1965 |
| VASP | r2scan+rvv10 (spin) | 500 | Mn2Te4 | 28.590 | 78 | −135.26511 |  | 0.1144 |
| VASP | r2scan+rvv10 (spin) | 500 | Mn1Te2 | 28.590 | 65 | −67.71572 |  | 0.1742 |
| VASP | r2scan+rvv10 (spin) | 500 | Te1Mn1F2 | 21.337 | 10 | −54.59274 |  | 0.1096 |
| VASP | r2scan+rvv10 (spin) | 600 | Te1Mn1F2 | 20.417 | 14 | −54.68551 | 0.010 | 0.0028 |
| VASP | r2scan+rvv10 (spin) | 500 | Te2Mn2F4 | 20.417 | 31 | −109.35763 |  | 0.0177 |
| VASP | r2scan+rvv10 (spin) | 500 | Te1Mn1F2 | 20.417 | 28 | −54.68816 |  | 0.0008 |
| VASP | r2scan+rvv10 (spin) | 500 | Te1Mn1F2 | 20.417 | 21 | −54.67830 |  | 0.0007 |
| VASP | r2scan+rvv10 (spin) | 500 | Te2Mn2F4 | 20.417 | 14 | −109.37866 |  | 0.0117 |
| VASP | r2scan+rvv10 (spin) | 600 | Te1Mn1F2 | 20.417 | 160 | −54.66231 | 0.278 | 0.0032 |
| VASP | r2scan+rvv10 (spin) | 500 | Te1Mn1F1 | 21.511 | 13 | −48.25996 |  | 0.0753 |
| VASP | r2scan+rvv10 (spin) | 600 | Te1Mn1F1 | 20.163 | 28 | −48.33670 | −0.048 | 0.0054 |
| VASP | r2scan+rvv10 (spin) | 600 | Te1Mn1F1 | 20.076 | 24 | −48.37193 | 0.004 | 0.0092 |
| VASP | r2scan+rvv10 (spin) | 500 | Te2Mn2F2 | 20.076 | 86 | −96.71466 |  | 0.0775 |
| VASP | r2scan+rvv10 (spin) | 500 | Te1Mn1F1 | 20.076 | 69 | −48.35582 |  | 0.0443 |
| VASP | r2scan+rvv10 (spin) | 500 | Te1Mn1F1 | 20.076 | 54 | −48.34782 |  | 0.0445 |
| VASP | r2scan+rvv10 (spin) | 500 | Te2Mn2F2 | 20.076 | 27 | −96.70219 |  | 0.0545 |
| VASP | r2scan+rvv10 (spin) | 500 | Te2Mn2F2 | 20.076 | 92 | −96.71463 |  | 0.0662 |
| VASP | r2scan+rvv10 (spin) | 500 | Te4Mn4F4 | 20.076 | 49 | −193.27560 |  | 0.1136 |
| VASP | r2scan+rvv10 (spin) | 600 | Te2Mn2F2 | 19.985 | 22 | −96.79231 | 0.032 | 0.0029 |
| VASP | r2scan+rvv10 (spin) | 600 | Te2Mn2F2 | 19.985 | 112 | −96.79501 | 0.062 | 0.0182 |
| VASP | r2scan+rvv10 (spin) | 500 | Te1Mn1F1 | 21.511 | 50 | −48.29878 |  | 0.1389 |
| VASP | r2scan+rvv10 (spin) | 500 | Te2Mn2F2 | 21.511 | 78 | −96.65507 |  | 0.0660 |
| VASP | r2scan+rvv10 (spin) | 500 | Te1Mn1F1 | 21.511 | 58 | −48.31128 |  | 0.0370 |
| VASP | r2scan+rvv10 (spin) | 600 | Te2Mn2F2 | 19.527 | 21 | −96.81198 | −0.013 | 0.0303 |
| VASP | r2scan+rvv10 (spin) | 600 | Te2Mn2F2 | 19.453 | 26 | −96.83683 | 0.029 | 0.0064 |
| VASP | r2scan+rvv10 (spin) | 500 | Mn2F4 | 13.054 | 12 | −60.77166 |  | 0.0052 |
| VASP | r2scan+rvv10 (spin) | 600 | Mn2F4 | 12.962 | 12 | −60.76404 | −0.040 | 0.0031 |
| VASP | r2scan+rvv10 (spin) | 500 | Mn2F4 | 12.962 | 12 | −60.83609 |  | 0.0489 |
| VASP | r2scan+rvv10 (spin) | 500 | Mn2F4 | 12.962 | 12 | −60.77121 |  | 0.0065 |
| VASP | r2scan+rvv10 (spin) | 500 | Mn4F8 | 12.962 | 6 | −121.60784 |  | 0.0743 |
| VASP | r2scan+rvv10 (spin) | 500 | Mn4F8 | 12.962 | 14 | −121.60605 |  | 0.0508 |
| VASP | r2scan+rvv10 (spin) | 500 | Mn2F4 | 12.962 | 16 | −60.77453 |  | 0.0072 |
| VASP | r2scan+rvv10 (spin) | 500 | Mn4F8 | 12.962 | 9 | −121.54481 |  | 0.0379 |
| VASP | r2scan+rvv10 (spin) | 500 | Mn2F4 | 12.962 | 15 | −60.77092 |  | 0.0069 |
| VASP | r2scan+rvv10 (spin) | 600 | Mn2F4 | 12.962 | 36 | −60.82879 | −0.723 | 0.0454 |
| VASP | r2scan+rvv10 (spin) | 500 | Ge2Te2 | 30.316 | 8 | −77.61502 |  | 0.1097 |
| VASP | r2scan+rvv10 | 600 | Ge2Te2 | 28.725 | 8 | −77.63413 | 0.034 | 0.0083 |
| VASP | r2scan+rvv10 | 600 | Ge2Te2 | 28.793 | 12 | −77.61961 | −0.149 | 0.0072 |
| VASP | r2scan+rvv10 | 600 | Ge2Te2 | 28.793 | 132 | −77.65100 | −0.302 | 0.0607 |
| VASP | r2scan+rvv10 (spin) | 500 | Ge8As16 | 25.458 | 5 | −337.69735 |  | 0.1444 |
| VASP | r2scan+rvv10 | 600 | Ge8As16 | 24.177 | 4 | −337.72758 | 0.045 | 0.0068 |
| VASP | r2scan+rvv10 | 600 | Ge8As16 | 23.853 | 5 | −337.87837 | 0.062 | 0.0113 |
| VASP | r2scan+rvv10 | 600 | Ge8As16 | 23.853 | 15 | −337.80616 | 0.027 | 0.0301 |
| VASP | r2scan+rvv10 (spin) | 500 | Mn2Ge2Te6 | 29.943 | 5 | −213.03390 |  | 0.1909 |
| VASP | r2scan+rvv10 (spin) | 600 | Mn2Ge2Te6 | 28.616 | 5 | −213.10301 | −0.010 | 0.0190 |
| VASP | r2scan+rvv10 (spin) | 500 | Mn2Ge2Te6 | 28.616 | 18 | −212.93162 |  | 0.0590 |
| VASP | r2scan+rvv10 (spin) | 500 | Mn2Ge2Te6 | 28.616 | 18 | −213.11847 |  | 0.0296 |
| VASP | r2scan+rvv10 (spin) | 500 | Mn4Ge4Te12 | 28.616 | 9 | −425.94908 |  | 0.1495 |
| VASP | r2scan+rvv10 (spin) | 500 | Mn4Ge4Te12 | 28.616 | 34 | −425.90171 |  | 0.1021 |
| VASP | r2scan+rvv10 (spin) | 500 | Mn2Ge2Te6 | 28.616 | 24 | −213.11599 |  | 0.0285 |
| VASP | r2scan+rvv10 (spin) | 500 | Mn4Ge4Te12 | 28.616 | 28 | −425.91623 |  | 0.1016 |
| VASP | r2scan+rvv10 (spin) | 500 | Mn2Ge2Te6 | 28.616 | 20 | −213.12213 |  | 0.0282 |
| VASP | r2scan+rvv10 (spin) | 500 | Mn2Ge2Te6 | 28.612 | 26 | −213.08602 |  | 0.2758 |
| VASP | r2scan+rvv10 (spin) | 500 | Mn2Ge2Te6 | 28.616 | 10 | −213.10806 |  | 0.0329 |
| VASP | r2scan+rvv10 (spin) | 500 | Mn2Ge2Te6 | 28.612 | 26 | −213.08802 |  | 0.2308 |
| VASP | r2scan+rvv10 (spin) | 500 | Mn2Ge2Te6 | 28.612 | 26 | −212.90480 |  | 0.2943 |
| VASP | r2scan+rvv10 (spin) | 500 | Mn2Ge2Te6 | 28.612 | 26 | −212.92141 |  | 0.2139 |
| VASP | r2scan+rvv10 (spin) | 600 | Mn2Ge2Te6 | 28.616 | 35 | −213.14002 | −0.032 | 0.0217 |
| VASP | r2scan+rvv10 (spin) | 500 | Mn1Ge2Te4 | 28.212 | 5 | −145.46852 |  | 0.1093 |
| VASP | r2scan+rvv10 (spin) | 600 | Mn1Ge2Te4 | 27.331 | 8 | −145.41426 | −0.016 | 0.0052 |
| VASP | r2scan+rvv10 (spin) | 500 | Mn2Ge4Te8 | 27.331 | 21 | −290.70504 |  | 0.1069 |
| VASP | r2scan+rvv10 (spin) | 500 | Mn1Ge2Te4 | 27.331 | 20 | −145.39217 |  | 0.0580 |
| VASP | r2scan+rvv10 (spin) | 500 | Mn2Ge4Te8 | 27.331 | 10 | −290.77820 |  | 0.0490 |
| VASP | r2scan+rvv10 (spin) | 500 | Mn1Ge2Te4 | 27.327 | 21 | −145.33640 |  | 0.0737 |
| VASP | r2scan+rvv10 (spin) | 500 | Mn1Ge2Te4 | 27.331 | 10 | −145.35277 |  | 0.0398 |
| VASP | r2scan+rvv10 (spin) | 500 | Mn1Ge2Te4 | 27.327 | 21 | −145.34407 |  | 0.0987 |
| VASP | r2scan+rvv10 (spin) | 500 | Mn2Ge4Te8 | 27.327 | 13 | −290.65867 |  | 0.1335 |
| VASP | r2scan+rvv10 (spin) | 500 | Mn2Ge4Te8 | 27.327 | 13 | −290.64926 |  | 0.1386 |
| VASP | r2scan+rvv10 (spin) | 600 | Mn1Ge2Te4 | 27.331 | 30 | −145.38431 | −0.013 | 0.0280 |
